# A search for the full decomposition for S1: VXe2Se3N

Its self-consistent runs, the preliminary ones and those for corrections included. Energies and band edges depend on the cutoff and k-points, and different programs and functionals share no zero
| Program | Functional | Cutoff (eV) | Cell | Å³/atom | k-points | Energy (eV) | Pressure (GPa) | Largest force (eV/Å) |
| --- | --- | --- | --- | --- | --- | --- | --- | --- |
| VASP | r2scan+rvv10 (spin) | 500 | Xe4 | 72.610 | 8 | −93.58586 |  | 0.0000 |
| VASP | r2scan+rvv10 | 600 | Xe4 | 57.810 | 4 | −93.69033 | −0.002 | 0.0000 |
| VASP | r2scan+rvv10 | 600 | Xe4 | 57.743 | 8 | −93.69119 | −0.000 | 0.0000 |
| VASP | r2scan+rvv10 | 600 | Xe4 | 57.743 | 16 | −93.69341 | −0.006 | 0.0000 |
| VASP | r2scan+rvv10 (spin) | 500 | V1N1 | 8.549 | 32 | −27.64671 |  | 0.0000 |
| VASP | r2scan+rvv10 | 600 | V1N1 | 8.445 | 96 | −27.66914 | −0.159 | 0.0000 |
| VASP | r2scan+rvv10 (spin) | 500 | V1N1 | 8.445 | 192 | −27.64930 |  | 0.0000 |
| VASP | r2scan+rvv10 | 500 | V1N1 | 8.445 | 192 | −27.64930 |  | 0.0000 |
| VASP | r2scan+rvv10 (spin) | 500 | V2N2 | 8.445 | 256 | −55.29806 |  | 0.0007 |
| VASP | r2scan+rvv10 (spin) | 500 | V2N2 | 8.445 | 96 | −55.29824 |  | 0.0000 |
| VASP | r2scan+rvv10 (spin) | 500 | V2N2 | 8.445 | 228 | −55.29691 |  | 0.0009 |
| VASP | r2scan+rvv10 | 600 | V1N1 | 8.445 | 462 | −27.66888 | −0.023 | 0.0000 |
| VASP | r2scan+rvv10 (spin) | 500 | V1N1 | 8.681 | 20 | −27.23704 |  | 0.0000 |
| VASP | r2scan+rvv10 (spin) | 600 | V1N1 | 8.552 | 47 | −27.27027 | 0.491 | 0.0000 |
| VASP | r2scan+rvv10 (spin) | 600 | V1N1 | 8.553 | 47 | −27.27023 | 0.419 | 0.0000 |
| VASP | r2scan+rvv10 | 500 | V1N1 | 8.552 | 84 | −27.24618 |  | 0.0000 |
| VASP | r2scan+rvv10 (spin) | 500 | V1N1 | 8.552 | 84 | −27.24618 |  | 0.0000 |
| VASP | r2scan+rvv10 (spin) | 500 | V2N2 | 8.552 | 144 | −54.69642 |  | 0.0000 |
| VASP | r2scan+rvv10 (spin) | 500 | V1N1 | 8.552 | 104 | −27.24408 |  | 0.0000 |
| VASP | r2scan+rvv10 (spin) | 500 | V2N2 | 8.552 | 144 | −54.69268 |  | 0.0000 |
| VASP | r2scan+rvv10 (spin) | 600 | V2N2 | 8.845 | 32 | −54.79828 | 0.092 | 0.0000 |
| VASP | r2scan+rvv10 (spin) | 600 | V2N2 | 8.845 | 275 | −54.79463 | 0.436 | 0.0000 |
| VASP | r2scan+rvv10 (spin) | 500 | V4Se18 | 26.737 | 6 | −327.94650 |  | 0.0952 |
| VASP | r2scan+rvv10 | 600 | V4Se18 | 24.379 | 6 | −328.24905 | 0.002 | 0.0230 |
| VASP | r2scan+rvv10 | 600 | V4Se18 | 24.379 | 24 | −328.25033 | −0.007 | 0.0204 |
| VASP | r2scan+rvv10 (spin) | 500 | V4Se18 | 24.379 | 9 | −328.32387 |  | 0.7042 |
| VASP | r2scan+rvv10 | 500 | V4Se18 | 24.379 | 9 | −328.16891 |  | 0.0231 |
| VASP | r2scan+rvv10 (spin) | 500 | V4Se18 | 24.379 | 9 | −328.33157 |  | 0.7238 |
| VASP | r2scan+rvv10 (spin) | 500 | V4Se18 | 24.379 | 9 | −328.16890 |  | 0.0218 |
| VASP | r2scan+rvv10 (spin) | 600 | V4Se18 | 24.747 | 6 | −328.55395 | 0.003 | 0.0260 |
| VASP | r2scan+rvv10 (spin) | 600 | V4Se18 | 24.613 | 5 | −328.56010 | −0.016 | 0.0106 |
| VASP | r2scan+rvv10 (spin) | 600 | V4Se18 | 24.747 | 14 | −328.55448 | 0.023 | 0.0247 |
| VASP | r2scan+rvv10 (spin) | 600 | V4Se18 | 24.613 | 14 | −328.53948 | 0.050 | 0.0590 |
| VASP | r2scan+rvv10 (spin) | 500 | V4Se18 | 24.747 | 17 | −327.93653 |  | 1.1410 |
| VASP | r2scan+rvv10 (spin) | 500 | V4Se18 | 24.747 | 17 | −328.46591 |  | 0.0368 |
| VASP | r2scan+rvv10 (spin) | 500 | V4Se18 | 24.747 | 17 | −327.93652 |  | 1.1394 |
| VASP | r2scan+rvv10 (spin) | 500 | V4Se18 | 24.747 | 17 | −328.47739 |  | 0.0291 |
| VASP | r2scan+rvv10 | 600 | V4Se18 | 24.379 | 17 | −328.24982 | −0.005 | 0.0208 |
| VASP | r2scan+rvv10 (spin) | 500 | V1Se2 | 21.690 | 13 | −46.65199 |  | 0.0386 |
| VASP | r2scan+rvv10 (spin) | 600 | V1Se2 | 20.631 | 28 | −46.66872 | −0.080 | 0.0040 |
| VASP | r2scan+rvv10 | 500 | V1Se2 | 20.631 | 50 | −46.46724 |  | 0.0863 |
| VASP | r2scan+rvv10 (spin) | 500 | V1Se2 | 20.631 | 50 | −46.65134 |  | 0.0215 |
| VASP | r2scan+rvv10 (spin) | 500 | V2Se4 | 20.631 | 78 | −93.22299 |  | 0.1566 |
| VASP | r2scan+rvv10 (spin) | 500 | V1Se2 | 20.631 | 58 | −46.65180 |  | 0.0134 |
| VASP | r2scan+rvv10 (spin) | 500 | V2Se4 | 20.631 | 27 | −93.29723 |  | 0.0102 |
| VASP | r2scan+rvv10 (spin) | 500 | V1Se2 | 20.631 | 54 | −46.65117 |  | 0.0005 |
| VASP | r2scan+rvv10 (spin) | 500 | V2Se4 | 20.631 | 86 | −93.22265 |  | 0.1383 |
| VASP | r2scan+rvv10 (spin) | 500 | V1Se2 | 20.631 | 69 | −46.65117 |  | 0.0022 |
| VASP | r2scan+rvv10 (spin) | 600 | V1Se2 | 20.631 | 214 | −46.66836 | −0.029 | 0.0072 |
| VASP | r2scan+rvv10 (spin) | 500 | Se10V2 | 27.269 | 9 | −178.00372 |  | 0.1247 |
| VASP | r2scan+rvv10 (spin) | 600 | Se10V2 | 23.877 | 11 | −178.24450 | −0.041 | 0.0274 |
| VASP | r2scan+rvv10 (spin) | 600 | Se10V2 | 23.864 | 11 | −178.24467 | 0.005 | 0.0043 |
| VASP | r2scan+rvv10 | 500 | Se10V2 | 23.864 | 28 | −177.24191 |  | 0.5758 |
| VASP | r2scan+rvv10 (spin) | 500 | Se10V2 | 23.864 | 28 | −178.21449 |  | 0.0642 |
| VASP | r2scan+rvv10 (spin) | 500 | Se10V2 | 23.864 | 28 | −178.21720 |  | 0.0492 |
| VASP | r2scan+rvv10 (spin) | 500 | Se20V4 | 23.864 | 21 | −356.41879 |  | 0.0894 |
| VASP | r2scan+rvv10 (spin) | 600 | Se20V4 | 23.878 | 7 | −356.46603 | −0.017 | 0.0079 |
| VASP | r2scan+rvv10 (spin) | 600 | Se10V2 | 23.864 | 50 | −178.25632 | 0.146 | 0.0238 |
| VASP | r2scan+rvv10 (spin) | 600 | Se20V4 | 23.878 | 40 | −356.51929 | 0.061 | 0.0169 |
| VASP | r2scan+rvv10 (spin) | 500 | Se10V2 | 27.269 | 28 | −177.96552 |  | 0.1437 |
| VASP | r2scan+rvv10 (spin) | 500 | Se10V2 | 27.269 | 28 | −177.97221 |  | 0.1408 |
| VASP | r2scan+rvv10 (spin) | 500 | Se20V4 | 27.269 | 21 | −355.92401 |  | 0.1963 |
| VASP | r2scan+rvv10 (spin) | 500 | V1Se2 | 23.877 | 14 | −46.58817 |  | 0.0148 |
| VASP | r2scan+rvv10 (spin) | 600 | V1Se2 | 20.605 | 14 | −46.68060 | −0.007 | 0.0044 |
| VASP | r2scan+rvv10 (spin) | 600 | V1Se2 | 20.593 | 14 | −46.68052 | 0.008 | 0.0019 |
| VASP | r2scan+rvv10 (spin) | 600 | V1Se2 | 20.593 | 48 | −46.68318 | 0.038 | 0.0015 |
| VASP | r2scan+rvv10 | 500 | V1Se2 | 20.593 | 28 | −46.47099 |  | 0.2125 |
| VASP | r2scan+rvv10 (spin) | 500 | V1Se2 | 20.593 | 28 | −46.66452 |  | 0.0006 |
| VASP | r2scan+rvv10 (spin) | 500 | V2Se4 | 20.593 | 36 | −93.09269 |  | 0.1931 |
| VASP | r2scan+rvv10 (spin) | 500 | V1Se2 | 20.593 | 28 | −46.66566 |  | 0.0029 |
| VASP | r2scan+rvv10 (spin) | 500 | V2Se4 | 20.593 | 16 | −93.33091 |  | 0.0028 |
| VASP | r2scan+rvv10 (spin) | 500 | V2Se4 | 20.593 | 31 | −93.09232 |  | 0.1875 |
| VASP | r2scan+rvv10 (spin) | 500 | V4Se8 | 20.593 | 8 | −186.66183 |  | 0.0029 |
| VASP | r2scan+rvv10 (spin) | 600 | V1Se2 | 20.593 | 49 | −46.68303 | 0.033 | 0.0017 |
| VASP | r2scan+rvv10 (spin) | 500 | V1Se2 | 23.877 | 49 | −46.58861 |  | 0.0150 |
| VASP | r2scan+rvv10 (spin) | 500 | V2Se4 | 23.877 | 57 | −92.91559 |  | 0.1954 |
| VASP | r2scan+rvv10 (spin) | 500 | V1Se2 | 23.877 | 48 | −46.58862 |  | 0.0151 |
| VASP | r2scan+rvv10 (spin) | 500 | V4Se8 | 23.478 | 7 | −186.37879 |  | 0.0516 |
| VASP | r2scan+rvv10 (spin) | 600 | V4Se8 | 20.611 | 7 | −186.70834 | −0.084 | 0.0200 |
| VASP | r2scan+rvv10 (spin) | 600 | V4Se8 | 20.598 | 7 | −186.70844 | 0.015 | 0.0039 |
| VASP | r2scan+rvv10 (spin) | 600 | V4Se8 | 20.598 | 28 | −186.72393 | 0.006 | 0.0057 |
| VASP | r2scan+rvv10 | 500 | V4Se8 | 20.598 | 8 | −185.86447 |  | 0.2115 |
| VASP | r2scan+rvv10 (spin) | 500 | V4Se8 | 20.598 | 8 | −186.64940 |  | 0.0032 |
| VASP | r2scan+rvv10 (spin) | 500 | V4Se8 | 20.598 | 8 | −186.65427 |  | 0.0085 |
| VASP | r2scan+rvv10 (spin) | 500 | V8Se16 | 20.598 | 11 | −372.36498 |  | 0.2221 |
| VASP | r2scan+rvv10 (spin) | 500 | V4Se8 | 20.598 | 9 | −186.65037 |  | 0.0132 |
| VASP | r2scan+rvv10 (spin) | 500 | V4Se8 | 20.598 | 8 | −186.65197 |  | 0.0029 |
| VASP | r2scan+rvv10 (spin) | 500 | V4Se8 | 20.598 | 8 | −186.65597 |  | 0.0086 |
| VASP | r2scan+rvv10 (spin) | 600 | V4Se8 | 20.598 | 24 | −186.72901 | 0.005 | 0.0089 |
| VASP | r2scan+rvv10 (spin) | 500 | V4Se8 | 23.478 | 28 | −186.39446 |  | 0.0494 |
| VASP | r2scan+rvv10 (spin) | 500 | V4Se8 | 23.478 | 28 | −186.39760 |  | 0.0421 |
| VASP | r2scan+rvv10 (spin) | 500 | V8Se16 | 23.478 | 36 | −371.78146 |  | 0.2047 |
| VASP | r2scan+rvv10 (spin) | 500 | V4Se8 | 23.478 | 28 | −186.39778 |  | 0.0430 |
